# A search for the first reaction for S69: Be2VBr8

Its self-consistent runs, the preliminary ones and those for corrections included. Energies and band edges depend on the cutoff and k-points, and different programs and functionals share no zero
| Program | Functional | Cutoff (eV) | Cell | Å³/atom | k-points | Energy (eV) | Pressure (GPa) | Largest force (eV/Å) |
| --- | --- | --- | --- | --- | --- | --- | --- | --- |
| VASP | r2scan+rvv10 (spin) | 500 | Be2Br4 | 28.500 | 11 | −67.76746 |  | 0.0658 |
| VASP | r2scan+rvv10 | 600 | Be2Br4 | 26.728 | 6 | −67.77879 | −0.026 | 0.0016 |
| VASP | r2scan+rvv10 | 600 | Be2Br4 | 26.728 | 30 | −67.79640 | −0.082 | 0.0155 |
| VASP | r2scan+rvv10 (spin) | 500 | V2Br6 | 29.752 | 5 | −119.15554 |  | 0.1974 |
| VASP | r2scan+rvv10 (spin) | 600 | V2Br6 | 27.795 | 5 | −119.16826 | −0.021 | 0.0040 |
| VASP | r2scan+rvv10 (spin) | 600 | V2Br6 | 27.795 | 24 | −119.03781 | −0.106 | 0.2297 |
| VASP | r2scan+rvv10 | 500 | V2Br6 | 27.795 | 14 | −116.55772 |  | 0.1797 |
| VASP | r2scan+rvv10 (spin) | 500 | V2Br6 | 27.795 | 14 | −119.00488 |  | 0.2319 |
| VASP | r2scan+rvv10 (spin) | 500 | V2Br6 | 27.795 | 14 | −118.85414 |  | 0.1923 |
| VASP | r2scan+rvv10 (spin) | 500 | V4Br12 | 27.795 | 8 | −237.96611 |  | 0.2260 |
| VASP | r2scan+rvv10 (spin) | 500 | V4Br12 | 27.795 | 8 | −237.71246 |  | 0.1921 |
| VASP | r2scan+rvv10 (spin) | 500 | V4Br12 | 27.795 | 20 | −238.54354 |  | 0.3694 |
| VASP | r2scan+rvv10 (spin) | 500 | V4Br12 | 27.795 | 20 | −238.08506 |  | 0.2170 |
| VASP | r2scan+rvv10 (spin) | 600 | V4Br12 | 27.405 | 10 | −238.75613 | −0.022 | 0.0035 |
| VASP | r2scan+rvv10 (spin) | 600 | V4Br12 | 27.405 | 26 | −238.75949 | 0.015 | 0.0049 |
| VASP | r2scan+rvv10 (spin) | 500 | V1Br4 | 30.481 | 14 | −72.63949 |  | 0.0452 |
| VASP | r2scan+rvv10 (spin) | 600 | V1Br4 | 27.547 | 14 | −72.73721 | 0.029 | 0.0104 |
| VASP | r2scan+rvv10 (spin) | 600 | V1Br4 | 27.614 | 14 | −72.73727 | −0.002 | 0.0013 |
| VASP | r2scan+rvv10 (spin) | 600 | V1Br4 | 27.614 | 64 | −72.73831 | 0.024 | 0.0016 |
| VASP | r2scan+rvv10 | 500 | V1Br4 | 27.614 | 21 | −72.11377 |  | 0.0756 |
| VASP | r2scan+rvv10 (spin) | 500 | V1Br4 | 27.614 | 21 | −72.72122 |  | 0.0040 |
| VASP | r2scan+rvv10 (spin) | 500 | V2Br8 | 27.614 | 14 | −145.42291 |  | 0.0527 |
| VASP | r2scan+rvv10 (spin) | 500 | V1Br4 | 27.614 | 25 | −72.72122 |  | 0.0051 |
| VASP | r2scan+rvv10 (spin) | 500 | V2Br8 | 27.614 | 12 | −145.43766 |  | 0.0090 |
| VASP | r2scan+rvv10 (spin) | 500 | V2Br8 | 27.614 | 14 | −145.42042 |  | 0.0480 |
| VASP | r2scan+rvv10 (spin) | 500 | V1Br4 | 27.614 | 26 | −72.72115 |  | 0.0061 |
| VASP | r2scan+rvv10 (spin) | 500 | V2Br8 | 27.614 | 15 | −145.44093 |  | 0.0054 |
| VASP | r2scan+rvv10 (spin) | 600 | V1Br4 | 27.614 | 46 | −72.73826 | 0.022 | 0.0016 |
| VASP | r2scan+rvv10 (spin) | 500 | V1Br4 | 30.481 | 30 | −72.64043 |  | 0.0454 |
| VASP | r2scan+rvv10 (spin) | 500 | V2Br8 | 30.481 | 18 | −145.29138 |  | 0.0532 |
| VASP | r2scan+rvv10 (spin) | 500 | V1Br4 | 30.481 | 35 | −72.64045 |  | 0.0459 |
| VASP | r2scan+rvv10 (spin) | 500 | Na4Cl3 | 24.900 | 8 | −42.83400 |  | 0.1456 |
| VASP | r2scan+rvv10 (spin) | 600 | Na4Cl3 | 24.537 | 10 | −42.86610 | −0.029 | 0.0063 |
| VASP | r2scan+rvv10 | 600 | Na4Cl3 | 24.537 | 33 | −42.86302 | 0.046 | 0.0067 |
| VASP | r2scan+rvv10 (spin) | 500 | Na4Cl12 | 23.805 | 9 | −99.46628 |  | 0.0644 |
| VASP | r2scan+rvv10 | 600 | Na4Cl12 | 22.709 | 6 | −99.54727 | 0.018 | 0.0084 |
| VASP | r2scan+rvv10 | 600 | Na4Cl12 | 22.709 | 16 | −99.54665 | 0.100 | 0.0114 |
| VASP | r2scan+rvv10 (spin) | 500 | Na1Cl1 | 21.943 | 10 | −13.30872 |  | 0.0000 |
| VASP | r2scan+rvv10 | 600 | Na1Cl1 | 21.407 | 8 | −13.31157 | 0.001 | 0.0000 |
| VASP | r2scan+rvv10 | 600 | Na1Cl1 | 21.407 | 22 | −13.31332 | 0.087 | 0.0000 |
| VASP | r2scan+rvv10 (spin) | 500 | Na6Cl6 | 22.553 | 6 | −78.98477 |  | 0.0241 |
| VASP | r2scan+rvv10 | 600 | Na6Cl6 | 21.965 | 6 | −79.01155 | −0.010 | 0.0028 |
| VASP | r2scan+rvv10 | 600 | Na6Cl6 | 21.965 | 15 | −79.01200 | 0.091 | 0.0029 |
| VASP | r2scan+rvv10 (spin) | 500 | Na2Cl2 | 29.090 | 10 | −26.09289 |  | 0.0159 |
| VASP | r2scan+rvv10 | 600 | Na2Cl2 | 26.128 | 8 | −26.31276 | 0.032 | 0.0018 |
| VASP | r2scan+rvv10 | 600 | Na2Cl2 | 26.157 | 8 | −26.31259 | −0.001 | 0.0003 |
| VASP | r2scan+rvv10 | 600 | Na2Cl2 | 26.157 | 32 | −26.31268 | 0.094 | 0.0000 |
| VASP | r2scan+rvv10 (spin) | 500 | Be16Cl32 | 22.928 | 3 | −333.86144 |  | 0.0519 |
| VASP | r2scan+rvv10 | 600 | Be16Cl32 | 20.642 | 3 | −334.30122 | 0.039 | 0.0024 |
| VASP | r2scan+rvv10 | 600 | Be16Cl32 | 20.642 | 6 | −334.31530 | 0.113 | 0.0027 |
| VASP | r2scan+rvv10 (spin) | 500 | Na8Be4Br16 | 28.005 | 5 | −295.36148 |  | 0.0674 |
| VASP | r2scan+rvv10 | 600 | Na8Be4Br16 | 26.937 | 3 | −295.42046 | 0.036 | 0.0145 |
| VASP | r2scan+rvv10 | 600 | Na8Be4Br16 | 26.937 | 12 | −295.44235 | 0.048 | 0.0185 |
| VASP | r2scan+rvv10 (spin) | 500 | Na1Br1 | 26.321 | 10 | −19.96829 |  | 0.0000 |
| VASP | r2scan+rvv10 | 600 | Na1Br1 | 25.461 | 8 | −19.97009 | 0.025 | 0.0000 |
| VASP | r2scan+rvv10 | 600 | Na1Br1 | 25.461 | 20 | −19.97332 | 0.043 | 0.0000 |
| VASP | r2scan+rvv10 (spin) | 500 | Be2Br3Cl1 | 28.490 | 13 | −61.19644 |  | 0.0800 |
| VASP | r2scan+rvv10 | 600 | Be2Br3Cl1 | 25.750 | 7 | −61.23991 | −0.035 | 0.0073 |
| VASP | r2scan+rvv10 | 600 | Be2Br3Cl1 | 25.371 | 10 | −61.25496 | 0.003 | 0.0017 |
| VASP | r2scan+rvv10 | 600 | Be2Br3Cl1 | 25.371 | 42 | −61.25527 | 0.029 | 0.0015 |
| VASP | r2scan+rvv10 (spin) | 500 | Na1Br11 | 34.739 | 8 | −150.44135 |  | 0.2076 |
| VASP | r2scan+rvv10 | 600 | Na1Br11 | 31.739 | 7 | −150.56991 | −0.016 | 0.0234 |
| VASP | r2scan+rvv10 | 600 | Na1Br11 | 31.739 | 31 | −150.57157 | −0.007 | 0.0228 |
| VASP | r2scan+rvv10 (spin) | 500 | Be2Br2Cl2 | 28.447 | 11 | −54.64089 |  | 0.1038 |
| VASP | r2scan+rvv10 | 600 | Be2Br2Cl2 | 24.507 | 6 | −54.71532 | −0.007 | 0.0037 |
| VASP | r2scan+rvv10 | 600 | Be2Br2Cl2 | 24.242 | 8 | −54.72908 | −0.005 | 0.0011 |
| VASP | r2scan+rvv10 | 600 | Be2Br2Cl2 | 24.242 | 30 | −54.72929 | 0.040 | 0.0008 |
